# Phonons of AuCl in DFT: Au5I4Cl

Calculated with VASP (r²SCAN+rVV10) and phonopy.

## The displacements

| Run | Atom | Displacement (Å) | Energy above the undisplaced cell (meV) | Restoring force over displacement (eV/Å²) | Electronic steps |
| --- | --- | --- | --- | --- | --- |
| 1 | Cl 1 | −0.0105 0.0105 0.0134 | 1.63 | 8.218 | 10 |
| 2 | Au 33 | −0.0105 0.0105 0.0134 | 2.74 | 13.603 | 10 |
| 3 | Au 33 | 0.0105 −0.0105 0.0134 | 0.38 | 1.772 | 10 |
| 4 | Cl 1 | 0.0105 −0.0105 −0.0134 | 1.59 | 7.699 | 10 |
| 5 | Au 33 | 0.0105 −0.0105 −0.0134 | 2.74 | 13.609 | 10 |
| 6 | Au 33 | −0.0105 0.0105 −0.0134 | 0.38 | 1.777 | 10 |

## The run that the report quotes

```
DAV:   4    -0.178497445744E+04    0.53926E-01   -0.23786E-01 13552   0.305E+00    0.654E-01
DAV:   5    -0.178497900312E+04   -0.45457E-02   -0.47097E-02 13296   0.609E-01    0.428E-01
DAV:   6    -0.178497874738E+04    0.25574E-03   -0.33955E-03 13200   0.366E-01    0.204E-01
DAV:   7    -0.178497895379E+04   -0.20641E-03   -0.84049E-04 13544   0.106E-01    0.106E-01
DAV:   8    -0.178497889406E+04    0.59730E-04   -0.79251E-05 12880   0.545E-02    0.787E-02
DAV:   9    -0.178497888094E+04    0.13121E-04   -0.14092E-04 12600   0.482E-02    0.237E-02
DAV:  10    -0.178497888120E+04   -0.26234E-06   -0.12690E-05  7744   0.230E-02
   1 F= -.17849789E+04 E0= -.17849789E+04  d E =-.633248E-56
```

```
  FREE ENERGIE OF THE ION-ELECTRON SYSTEM (eV)
  ---------------------------------------------------
  free  energy   TOTEN  =     -1784.97888120 eV

  energy  without entropy=    -1784.97888120  energy(sigma->0) =    -1784.97888120
 POSITION                                       TOTAL-FORCE (eV/Angst)
 -----------------------------------------------------------------------------------
      0.00000     -0.00000      5.94337        -0.000153      0.000449     -0.000323
     -3.36366      3.36366     10.24456        -0.000024     -0.000023      0.000310
      3.36366     -3.36366     10.24456         0.000506      0.000030     -0.000395
      0.00000     -0.00000     14.54575         0.000021     -0.000003      0.000332
      3.36366      3.36366      1.64218        -0.102893      0.006517      0.107143
      0.00000      6.72733      5.94337         0.000237     -0.000295     -0.000440
      6.72733      0.00000      5.94337         0.000195     -0.000003      0.000392
      3.36366      3.36366     10.24456        -0.000038     -0.000000      0.000246
     -0.00000      0.00000      2.65900         0.000799      0.002153     -0.001278
     -3.36366      3.36366      6.96019         0.000319     -0.000103     -0.000358
      3.36366     -3.36366      6.96019         0.000030     -0.000037     -0.000294
     -0.00000      0.00000     11.26138         0.000049      0.000342     -0.000388
      3.36366      3.36366     -1.64218         0.000060     -0.000068     -0.000742
      0.00000      6.72733      2.65900        -0.000376      0.002030     -0.000040
      6.72733      0.00000      2.65900         0.000078     -0.000311     -0.000421
      3.36366      3.36366      6.96019         0.000810     -0.000854      0.001917
      3.36366      0.00000      3.79278        -0.000437      0.002077      0.000579
     -0.00000      3.36366      8.09397         0.000049     -0.000111     -0.000249
      6.72733     -3.36366      8.09397         0.000790     -0.000836      0.002588
      3.36366      0.00000     12.39515         0.000075     -0.000401      0.000129
      6.72733      3.36366     -0.50841         0.000338     -0.000085      0.000253
      3.36366      6.72733      3.79278         0.000803      0.002030     -0.000710
     10.09099      0.00000      3.79278         0.000082      0.000403      0.000201
      6.72733      3.36366      8.09397         0.000027     -0.000046      0.000267
      3.36366      0.00000      0.50841         0.000201     -0.000255     -0.001012
      0.00000      3.36366      4.80960        -0.112623      0.005165      0.115160
      6.72733     -3.36366      4.80960        -0.000056     -0.000001     -0.000276
      3.36366      0.00000      9.11078         0.000233     -0.000036     -0.000255
      6.72733      3.36366     -3.79278         0.000035      0.000018     -0.000247
      3.36366      6.72733      0.50841        -0.000145      0.000414     -0.000919
     10.09099      0.00000      0.50841         0.000089      0.000051     -0.000284
      6.72733      3.36366      4.80960         0.000562      0.000045     -0.000910
      1.67134      3.37415      3.23930         0.229447     -0.017048     -0.212892
     -1.68183      6.72733      7.52708        -0.000611      0.000052      0.000528
      5.04549      0.00000      7.52708        -0.000208      0.000124     -0.000049
      1.68183      3.36366     11.82826         0.000039      0.000090      0.000004
      5.04549      6.72733     -1.07530        -0.000382     -0.000287      0.000728
      1.68183     10.09099      3.22589         0.000117     -0.000077      0.000068
      8.40916      3.36366      3.22589        -0.001143      0.000260      0.000526
      5.04549      6.72733      7.52708        -0.000403     -0.000382     -0.000633
     -0.00000      5.04549      1.07530         0.000767     -0.000919     -0.000735
     -3.36366      8.40916      5.37648        -0.000003      0.000621      0.000441
      3.36366      1.68183      5.37648         0.000790     -0.000935     -0.000773
     -0.00000      5.04549      9.67767        -0.000051      0.000593      0.000340
      3.36366      8.40916     -3.22589        -0.000318     -0.000250     -0.000068
     -0.00000     11.77282      1.07530         0.000025     -0.000109     -0.000025
      6.72733      5.04549      1.07530        -0.000202     -0.000275     -0.000106
      3.36366      8.40916      5.37648        -0.000121     -0.000173      0.000012
      0.00000      1.68183      1.07530        -0.000018      0.000647     -0.000316
     -3.36366      5.04549      5.37648        -0.000177      0.000225     -0.000227
      3.36366     -1.68183      5.37648        -0.000056      0.000602     -0.000061
     -0.00000      1.68183      9.67767        -0.000072     -0.000721      0.000152
      3.36366      5.04549     -3.22589        -0.000065     -0.000586      0.000384
      0.00000      8.40916      1.07530         0.000055      0.000443     -0.000233
      6.72733      1.68183      1.07530        -0.000266      0.000395     -0.000105
      3.36366      5.04549      5.37648         0.000033      0.000584     -0.000470
     -1.68183      3.36366      3.22589        -0.008883     -0.000620     -0.003625
     -5.04549      6.72733      7.52708         0.000215     -0.000130      0.000295
      1.68183      0.00000      7.52708         0.000215     -0.000020      0.000173
     -1.68183      3.36366     11.82826        -0.000130     -0.000069      0.000088
      1.68183      6.72733     -1.07530         0.000274      0.000037      0.000161
     -1.68183     10.09099      3.22589         0.000017      0.000154      0.000015
      5.04549      3.36366      3.22589        -0.008834     -0.000640     -0.003649
      1.68183      6.72733      7.52708         0.000304      0.000157      0.000077
 -----------------------------------------------------------------------------------
    total drift:                                0.000324     -0.000048     -0.000084
```

## Frequencies at the wave vectors that the supercell holds, in THz

(0.500, 0.500, 0.500): 0.43i 0.43i 0.81 0.81 1.14 1.14 1.17 1.17 1.31 1.31 1.36 1.36 2.14 2.14 4.51 4.51 8.38 8.38 8.55 8.55 9.52 9.52 9.74 9.74

(0.500, 0.500, 0.000): 0.60 0.60 1.09 1.09 1.15 1.15 1.29 1.29 1.34 1.34 1.66 1.66 3.24 3.24 3.25 3.25 8.48 8.48 8.98 8.98 9.40 9.40 9.56 9.56

(0.500, 0.000, 0.500): 0.71 0.78 0.87 1.05 1.09 1.20 1.27 1.34 1.44 1.52 1.66 2.10 2.22 2.47 3.92 3.95 8.39 8.55 8.71 8.84 9.37 9.51 9.53 9.77
